# More states and competing phases in DFT: ErCrInO5

DFT here is VASP in r²SCAN+rVV10.

S33, as DFT relaxed it:
P21/c; a 5.911, b 7.450, c 8.509, α 90.0, β 90.6, γ 90.0
Er 4e 0.000 0.365 0.164
Cr 4e 0.755 0.993 0.997
In 4e 0.512 0.390 0.842
O 4e 0.746 0.997 0.511
O 4e 0.750 0.647 0.324
O 4e 0.207 0.887 0.801
O 4e 0.019 0.653 0.568
O 4e 0.498 0.380 0.400
Er has 7 O at 2.20–2.53 Å; Cr has 6 O at 1.80–1.99 Å; In has 5 O at 2.07–2.15 Å.

The relaxation of S33 on the coarser k-mesh, printed by the script:
step   energy/eV  volume/Å³  force/(eV/Å)  pressure/GPa  cycles
   1  -490.17967    376.758        0.2427        -0.508      31
   2  -490.21232    375.119        0.1251        -0.073      19
   3  -490.21571    373.978        0.0828         0.197      18
   4  -490.22156    374.751        0.0189         0.046      24

VASP's OSZICAR for S33, on the final 4×3×3 k-mesh:
       N       E                     dE             d eps       ncg     rms          rms(c)
DAV:   1     0.860154223467E+04    0.86015E+04   -0.74915E+04 15632   0.577E+03
DAV:   2     0.352080849624E+04   -0.50807E+04   -0.45019E+04 12640   0.196E+03
DAV:   3     0.887260602953E+03   -0.26335E+04   -0.24733E+04 15680   0.103E+03
DAV:   4    -0.942892279600E+02   -0.98155E+03   -0.89675E+03 18328   0.728E+02
DAV:   5    -0.437229786525E+03   -0.34294E+03   -0.31767E+03 17624   0.555E+02
DAV:   6    -0.569387156979E+03   -0.13216E+03   -0.12486E+03 18928   0.361E+02    0.113E+02
DAV:   7    -0.476508735122E+03    0.92878E+02   -0.47688E+02 17616   0.271E+02    0.620E+01
DAV:   8    -0.482777254065E+03   -0.62685E+01   -0.18268E+02 19040   0.141E+02    0.395E+01
DAV:   9    -0.486442469264E+03   -0.36652E+01   -0.59167E+01 18912   0.866E+01    0.301E+01
DAV:  10    -0.488781948379E+03   -0.23395E+01   -0.37634E+01 18648   0.609E+01    0.145E+01
DAV:  11    -0.489873112565E+03   -0.10912E+01   -0.14260E+01 19040   0.476E+01    0.117E+01
DAV:  12    -0.490265657572E+03   -0.39255E+00   -0.50078E+00 19040   0.170E+01    0.940E+00
DAV:  13    -0.490204760577E+03    0.60897E-01   -0.22721E+00 19016   0.141E+01    0.703E+00
DAV:  14    -0.490158798255E+03    0.45962E-01   -0.19105E+00 19040   0.133E+01    0.308E+00
DAV:  15    -0.490223360736E+03   -0.64562E-01   -0.63931E-01 18816   0.788E+00    0.165E+00
DAV:  16    -0.490246199099E+03   -0.22838E-01   -0.22852E-01 19032   0.331E+00    0.794E-01
DAV:  17    -0.490250019648E+03   -0.38205E-02   -0.98326E-02 19032   0.311E+00    0.612E-01
DAV:  18    -0.490253383843E+03   -0.33642E-02   -0.47280E-02 18912   0.146E+00    0.425E-01
DAV:  19    -0.490255359136E+03   -0.19753E-02   -0.19605E-02 18920   0.120E+00    0.321E-01
DAV:  20    -0.490256129910E+03   -0.77077E-03   -0.92286E-03 17112   0.642E-01    0.193E-01
DAV:  21    -0.490256518174E+03   -0.38826E-03   -0.46094E-03 15744   0.500E-01    0.108E-01
DAV:  22    -0.490256753366E+03   -0.23519E-03   -0.24118E-03 18296   0.296E-01    0.956E-02
DAV:  23    -0.490256825796E+03   -0.72431E-04   -0.11012E-03 13800   0.272E-01    0.606E-02
DAV:  24    -0.490256868712E+03   -0.42916E-04   -0.53481E-04 10840   0.133E-01    0.402E-02
DAV:  25    -0.490256896793E+03   -0.28081E-04   -0.29973E-04 12480   0.112E-01    0.205E-02
DAV:  26    -0.490256909411E+03   -0.12619E-04   -0.13704E-04  9888   0.860E-02    0.158E-02
DAV:  27    -0.490256915488E+03   -0.60770E-05   -0.68715E-05  9608   0.687E-02
   1 F= -.49025692E+03 E0= -.49025692E+03  d E =-.102747E-11  mag=     7.9999

S5, as DFT relaxed it:
P1; a 5.866, b 7.722, c 16.834, α 90.1, β 90.1, γ 90.1
Er 0.935 0.009 0.448
Er 0.934 0.247 0.204
Er 0.932 0.675 0.305
Er 0.434 0.435 0.718
Er 0.933 0.436 0.548
Er 0.934 0.959 0.962
Er 0.933 0.145 0.702
Er 0.934 0.717 0.791
Cr 0.686 0.891 0.135
Cr 0.681 0.340 0.375
Cr 0.180 0.890 0.135
Cr 0.187 0.344 0.376
Cr 0.688 0.796 0.618
Cr 0.692 0.337 0.880
Cr 0.181 0.796 0.619
Cr 0.173 0.338 0.881
In 0.434 0.954 0.298
In 0.434 0.492 0.193
In 0.934 0.541 0.056
In 0.433 0.730 0.455
In 0.434 0.252 0.039
In 0.434 0.958 0.802
In 0.434 0.718 0.954
In 0.434 0.195 0.558
O 0.168 0.749 0.037
O 0.164 0.230 0.477
O 0.700 0.748 0.038
O 0.704 0.232 0.477
O 0.180 0.032 0.218
O 0.163 0.452 0.273
O 0.693 0.029 0.219
O 0.703 0.454 0.274
O 0.938 0.193 0.343
O 0.935 0.740 0.172
O 0.441 0.204 0.345
O 0.433 0.760 0.192
O 0.685 0.842 0.377
O 0.682 0.379 0.114
O 0.435 0.996 0.087
O 0.426 0.482 0.406
O 0.929 0.491 0.408
O 0.933 0.030 0.093
O 0.185 0.380 0.114
O 0.182 0.843 0.376
O 0.171 0.659 0.533
O 0.187 0.171 0.955
O 0.690 0.656 0.534
O 0.681 0.171 0.955
O 0.170 0.929 0.718
O 0.176 0.502 0.802
O 0.933 0.948 0.583
O 0.691 0.503 0.803
O 0.932 0.207 0.829
O 0.934 0.654 0.660
O 0.433 0.229 0.818
O 0.432 0.688 0.665
O 0.680 0.838 0.878
O 0.683 0.303 0.636
O 0.434 0.927 0.561
O 0.433 0.450 0.941
O 0.934 0.458 0.933
O 0.697 0.927 0.718
O 0.184 0.303 0.636
O 0.187 0.838 0.878
Er has 6 to 8 O at 2.14–2.52 Å; Cr has 6 O at 1.78–2.04 Å; In has 5 or 6 O at 2.07–2.49 Å.

The relaxation of S5 on the coarser k-mesh, printed by the script:
step   energy/eV  volume/Å³  force/(eV/Å)  pressure/GPa  cycles
   1  -980.64538    765.182        0.3173         -0.67      32
   2  -980.71883    762.449        0.1003          0.02      17
   3  -980.72268    762.477        0.0564        -0.098      20
   4  -980.72192    761.898         0.043         0.213      19
   5   -980.7228    762.513        0.0131         0.031      21

VASP's OSZICAR for S5, on the final 6×5×2 k-mesh:
       N       E                     dE             d eps       ncg     rms          rms(c)
DAV:   1     0.192801965310E+05    0.19280E+05   -0.12255E+05 68550   0.577E+03
DAV:   2     0.868071409912E+04   -0.10599E+05   -0.90719E+04 53520   0.206E+03
DAV:   3     0.245463117924E+04   -0.62261E+04   -0.58414E+04 61110   0.104E+03
DAV:   4     0.121093336883E+03   -0.23335E+04   -0.21456E+04 82300   0.800E+02
DAV:   5    -0.722706772016E+03   -0.84380E+03   -0.76112E+03 81920   0.599E+02
DAV:   6    -0.106142110440E+04   -0.33871E+03   -0.31236E+03 85520   0.422E+02    0.175E+02
DAV:   7    -0.935706927065E+03    0.12571E+03   -0.13784E+03 81800   0.304E+02    0.918E+01
DAV:   8    -0.959454573011E+03   -0.23748E+02   -0.48246E+02 87040   0.174E+02    0.568E+01
DAV:   9    -0.970169050445E+03   -0.10714E+02   -0.17192E+02 86880   0.995E+01    0.405E+01
DAV:  10    -0.975057810382E+03   -0.48888E+01   -0.85278E+01 83580   0.747E+01    0.304E+01
DAV:  11    -0.978852889814E+03   -0.37951E+01   -0.49612E+01 86700   0.471E+01    0.207E+01
DAV:  12    -0.980022702771E+03   -0.11698E+01   -0.19121E+01 86820   0.341E+01    0.161E+01
DAV:  13    -0.980446871871E+03   -0.42417E+00   -0.68020E+00 87040   0.168E+01    0.134E+01
DAV:  14    -0.980491769478E+03   -0.44898E-01   -0.36374E+00 86650   0.138E+01    0.963E+00
DAV:  15    -0.980614443457E+03   -0.12267E+00   -0.28305E+00 86880   0.119E+01    0.609E+00
DAV:  16    -0.980704809329E+03   -0.90366E-01   -0.13236E+00 86920   0.832E+00    0.418E+00
DAV:  17    -0.980736086609E+03   -0.31277E-01   -0.52609E-01 87040   0.478E+00    0.198E+00
DAV:  18    -0.980741339627E+03   -0.52530E-02   -0.23532E-01 86450   0.371E+00    0.114E+00
DAV:  19    -0.980739973148E+03    0.13665E-02   -0.10600E-01 87030   0.222E+00    0.813E-01
DAV:  20    -0.980740989798E+03   -0.10167E-02   -0.59351E-02 86940   0.179E+00    0.428E-01
DAV:  21    -0.980743369035E+03   -0.23792E-02   -0.28609E-02 86590   0.117E+00    0.284E-01
DAV:  22    -0.980744234356E+03   -0.86532E-03   -0.13236E-02 84790   0.923E-01    0.168E-01
DAV:  23    -0.980744651027E+03   -0.41667E-03   -0.68170E-03 86730   0.689E-01    0.103E-01
DAV:  24    -0.980744863126E+03   -0.21210E-03   -0.34080E-03 77400   0.466E-01    0.909E-02
DAV:  25    -0.980745038804E+03   -0.17568E-03   -0.21361E-03 85240   0.299E-01    0.974E-02
DAV:  26    -0.980745122146E+03   -0.83342E-04   -0.83747E-04 62630   0.168E-01    0.112E-01
DAV:  27    -0.980745153512E+03   -0.31365E-04   -0.39235E-04 47320   0.116E-01    0.101E-01
DAV:  28    -0.980745148181E+03    0.53310E-05   -0.22967E-04 45050   0.147E-01    0.670E-02
DAV:  29    -0.980745157728E+03   -0.95471E-05   -0.16951E-04 48940   0.944E-02
   1 F= -.98074516E+03 E0= -.98072328E+03  d E =-.437595E-01  mag=    16.0001

S7, as DFT relaxed it:
P-1; a 5.897, b 7.554, c 16.965, α 89.9, β 89.8, γ 89.4
Er 2i 0.008 0.850 0.923
Er 2i 0.991 0.128 0.584
Er 2i 0.004 0.387 0.832
Er 2i 0.989 0.673 0.674
Cr 2i 0.241 0.499 0.503
Cr 2i 0.750 0.506 0.998
Cr 2i 0.236 0.025 0.752
Cr 2i 0.744 0.036 0.756
In 2i 0.492 0.108 0.920
In 2i 0.503 0.884 0.576
In 2i 0.500 0.405 0.664
In 2i 0.497 0.631 0.821
O 2i 0.256 0.333 0.579
O 2i 0.226 0.612 0.900
O 2i 0.772 0.357 0.589
O 2i 0.994 0.346 0.970
O 2i 0.981 0.870 0.788
O 2i 0.006 0.174 0.718
O 2i 0.773 0.907 0.655
O 2i 0.753 0.172 0.842
O 2i 0.771 0.615 0.901
O 2i 0.499 0.612 0.559
O 2i 0.492 0.366 0.964
O 2i 0.011 0.641 0.544
O 2i 0.211 0.144 0.850
O 2i 0.244 0.888 0.663
O 2i 0.493 0.904 0.809
O 2i 0.496 0.149 0.711
O 2i 0.252 0.996 0.502
O 2i 0.743 0.520 0.745
O 2i 0.748 0.001 0.996
O 2i 0.251 0.519 0.742
Er has 6 or 8 O at 2.15–2.53 Å; Cr has 6 O at 1.78–2.03 Å; In has 5 or 6 O at 2.07–2.45 Å.

The relaxation of S7 on the coarser k-mesh, printed by the script:
step   energy/eV  volume/Å³  force/(eV/Å)  pressure/GPa  cycles
   1  -980.51481    759.291        0.2885        -0.535      32
   2  -980.57695    756.863        0.1226         0.003      18
   3  -980.57468    755.126        0.1947         0.096      17
   4  -980.58329    756.099        0.0522        -0.029      18
   5  -980.58167    755.698        0.1034        -0.039      18
   6  -980.58464    755.675        0.0266         0.088      23

VASP's OSZICAR for S7, on the final 4×3×2 k-mesh:
       N       E                     dE             d eps       ncg     rms          rms(c)
DAV:   1     0.176213550355E+05    0.17621E+05   -0.14328E+05 31185   0.569E+03
DAV:   2     0.727618098464E+04   -0.10345E+05   -0.90683E+04 25365   0.198E+03
DAV:   3     0.190392035208E+04   -0.53723E+04   -0.50122E+04 30270   0.102E+03
DAV:   4    -0.149549110668E+03   -0.20535E+04   -0.18709E+04 36855   0.728E+02
DAV:   5    -0.873793898384E+03   -0.72424E+03   -0.67178E+03 35580   0.558E+02
DAV:   6    -0.113288137844E+04   -0.25909E+03   -0.24428E+03 37320   0.372E+02    0.174E+02
DAV:   7    -0.957451448507E+03    0.17543E+03   -0.10761E+03 36450   0.267E+02    0.882E+01
DAV:   8    -0.967494909084E+03   -0.10043E+02   -0.32971E+02 38640   0.143E+02    0.569E+01
DAV:   9    -0.973217171048E+03   -0.57223E+01   -0.11719E+02 38550   0.831E+01    0.391E+01
DAV:  10    -0.977839512321E+03   -0.46223E+01   -0.63380E+01 38640   0.585E+01    0.223E+01
DAV:  11    -0.980128958623E+03   -0.22894E+01   -0.26905E+01 38640   0.430E+01    0.170E+01
DAV:  12    -0.980628829290E+03   -0.49987E+00   -0.82783E+00 38640   0.196E+01    0.135E+01
DAV:  13    -0.980475433313E+03    0.15340E+00   -0.39377E+00 38640   0.136E+01    0.104E+01
DAV:  14    -0.980514631592E+03   -0.39198E-01   -0.22699E+00 38640   0.912E+00    0.598E+00
DAV:  15    -0.980608876169E+03   -0.94245E-01   -0.11538E+00 38640   0.679E+00    0.162E+00
DAV:  16    -0.980648963906E+03   -0.40088E-01   -0.47267E-01 38430   0.529E+00    0.160E+00
DAV:  17    -0.980660617552E+03   -0.11654E-01   -0.18780E-01 38640   0.240E+00    0.117E+00
DAV:  18    -0.980662520279E+03   -0.19027E-02   -0.81349E-02 38640   0.157E+00    0.799E-01
DAV:  19    -0.980664935869E+03   -0.24156E-02   -0.44991E-02 38640   0.116E+00    0.550E-01
DAV:  20    -0.980666865652E+03   -0.19298E-02   -0.21106E-02 38310   0.879E-01    0.231E-01
DAV:  21    -0.980668168982E+03   -0.13033E-02   -0.11090E-02 38625   0.521E-01    0.237E-01
DAV:  22    -0.980668577996E+03   -0.40901E-03   -0.48781E-03 38580   0.419E-01    0.178E-01
DAV:  23    -0.980668663710E+03   -0.85714E-04   -0.21527E-03 27120   0.235E-01    0.122E-01
DAV:  24    -0.980668792924E+03   -0.12921E-03   -0.17485E-03 34290   0.223E-01    0.569E-02
DAV:  25    -0.980668873468E+03   -0.80544E-04   -0.71139E-04 28920   0.211E-01    0.312E-02
DAV:  26    -0.980668907347E+03   -0.33879E-04   -0.30372E-04 22920   0.103E-01    0.255E-02
DAV:  27    -0.980668926176E+03   -0.18829E-04   -0.18054E-04 22035   0.775E-02
   1 F= -.98066893E+03 E0= -.98066893E+03  d E =-.128987E-10  mag=    15.9992

S11, as DFT relaxed it:
P21; a 7.628, b 11.769, c 8.454, α 90.0, β 91.2, γ 90.0
Er 2a 0.850 0.498 0.352
Er 2a 0.372 0.497 0.175
Er 2a 0.829 0.992 0.355
Er 2a 0.381 0.991 0.163
Cr 2a 0.485 0.868 0.498
Cr 2a 0.005 0.872 0.997
Cr 2a 0.513 0.622 0.504
Cr 2a 0.994 0.612 0.998
In 2a 0.375 0.745 0.852
In 2a 0.896 0.743 0.672
In 2a 0.627 0.744 0.143
In 2a 0.102 0.745 0.336
O 2a 0.616 0.610 0.308
O 2a 0.129 0.602 0.192
O 2a 0.874 0.000 0.091
O 2a 0.163 0.871 0.174
O 2a 0.394 0.608 0.697
O 2a 0.822 0.626 0.849
O 2a 0.383 0.881 0.692
O 2a 0.842 0.871 0.838
O 2a 0.605 0.879 0.303
O 2a 0.108 0.741 0.883
O 2a 0.637 0.744 0.576
O 2a 0.508 0.869 0.993
O 2a 0.994 0.868 0.505
O 2a 0.361 0.745 0.428
O 2a 0.895 0.747 0.122
O 2a 0.004 0.622 0.511
O 2a 0.356 0.494 0.439
O 2a 0.487 0.621 0.007
O 2a 0.854 0.486 0.085
O 2a 0.333 0.996 0.430
Er has 6 or 7 O at 2.19–2.56 Å; Cr has 6 O at 1.81–2.05 Å; In has 5 or 6 O at 2.06–2.39 Å.

The relaxation of S11 on the coarser k-mesh, printed by the script:
step   energy/eV  volume/Å³  force/(eV/Å)  pressure/GPa  cycles
   1  -980.49859    761.264          0.27        -0.598      32
   2  -980.56275    759.424        0.0681         0.001      18
   3  -980.56497    758.239        0.0404         0.036      17
   4  -980.56574    758.781        0.0108        -0.037      33

VASP's OSZICAR for S11, on the final 3×3×2 k-mesh:
       N       E                     dE             d eps       ncg     rms          rms(c)
DAV:   1     0.175148579887E+05    0.17515E+05   -0.14443E+05 22575   0.569E+03
DAV:   2     0.728380943268E+04   -0.10231E+05   -0.89618E+04 17895   0.199E+03
DAV:   3     0.190738734805E+04   -0.53764E+04   -0.50180E+04 21585   0.102E+03
DAV:   4    -0.145034183456E+03   -0.20524E+04   -0.18709E+04 26265   0.726E+02
DAV:   5    -0.872837539428E+03   -0.72780E+03   -0.67440E+03 25500   0.559E+02
DAV:   6    -0.113110037316E+04   -0.25826E+03   -0.24352E+03 26610   0.373E+02    0.176E+02
DAV:   7    -0.956868074244E+03    0.17423E+03   -0.10984E+03 25950   0.266E+02    0.883E+01
DAV:   8    -0.967579419882E+03   -0.10711E+02   -0.33285E+02 27600   0.142E+02    0.577E+01
DAV:   9    -0.973963780295E+03   -0.63844E+01   -0.12217E+02 27480   0.828E+01    0.433E+01
DAV:  10    -0.977996824909E+03   -0.40330E+01   -0.64334E+01 27390   0.632E+01    0.338E+01
DAV:  11    -0.979890790258E+03   -0.18940E+01   -0.32764E+01 27570   0.390E+01    0.195E+01
DAV:  12    -0.980660788755E+03   -0.77000E+00   -0.10001E+01 27600   0.280E+01    0.149E+01
DAV:  13    -0.980515229190E+03    0.14556E+00   -0.39979E+00 27600   0.148E+01    0.113E+01
DAV:  14    -0.980483136610E+03    0.32093E-01   -0.23269E+00 27600   0.109E+01    0.741E+00
DAV:  15    -0.980565011275E+03   -0.81875E-01   -0.13102E+00 27600   0.718E+00    0.294E+00
DAV:  16    -0.980630086757E+03   -0.65075E-01   -0.56516E-01 27600   0.535E+00    0.133E+00
DAV:  17    -0.980638475991E+03   -0.83892E-02   -0.19405E-01 27600   0.284E+00    0.810E-01
DAV:  18    -0.980643656616E+03   -0.51806E-02   -0.93529E-02 27600   0.176E+00    0.475E-01
DAV:  19    -0.980648172556E+03   -0.45159E-02   -0.42597E-02 27600   0.127E+00    0.321E-01
DAV:  20    -0.980650076694E+03   -0.19041E-02   -0.19068E-02 27600   0.748E-01    0.166E-01
DAV:  21    -0.980651098335E+03   -0.10216E-02   -0.91526E-03 26205   0.437E-01    0.782E-02
DAV:  22    -0.980651563028E+03   -0.46469E-03   -0.45073E-03 24915   0.316E-01    0.677E-02
DAV:  23    -0.980651769980E+03   -0.20695E-03   -0.21609E-03 21405   0.202E-01    0.442E-02
DAV:  24    -0.980651864439E+03   -0.94459E-04   -0.10493E-03 18015   0.152E-01    0.204E-02
DAV:  25    -0.980651918467E+03   -0.54028E-04   -0.51893E-04 15540   0.108E-01    0.206E-02
DAV:  26    -0.980651944679E+03   -0.26213E-04   -0.26060E-04 14865   0.808E-02    0.123E-02
DAV:  27    -0.980651957344E+03   -0.12664E-04   -0.13042E-04 14175   0.590E-02
   1 F= -.98065196E+03 E0= -.98065196E+03  d E =-.431968E-20  mag=    15.9999

S871, as DFT relaxed it:
P1; a 5.234, b 5.527, c 12.242, α 90.7, β 90.1, γ 90.0
Er 0.524 0.757 0.898
Er 0.019 0.751 0.396
Er 0.983 0.246 0.897
Er 0.478 0.249 0.396
Cr 0.503 0.321 0.053
Cr 0.491 0.695 0.554
Cr 0.499 0.684 0.241
Cr 0.994 0.804 0.739
In 0.991 0.204 0.564
In 0.011 0.793 0.064
In 0.493 0.299 0.730
In 0.992 0.205 0.227
O 0.628 0.351 0.205
O 0.134 0.141 0.718
O 0.820 0.821 0.217
O 0.318 0.684 0.702
O 0.816 0.817 0.591
O 0.374 0.650 0.089
O 0.631 0.359 0.575
O 0.181 0.175 0.075
O 0.216 0.487 0.288
O 0.817 0.542 0.782
O 0.315 0.949 0.280
O 0.717 0.012 0.790
O 0.785 0.514 0.004
O 0.216 0.490 0.505
O 0.686 0.052 0.014
O 0.316 0.959 0.509
O 0.620 0.639 0.397
O 0.382 0.370 0.899
O 0.885 0.140 0.396
O 0.120 0.854 0.893
Er has 7 or 8 O at 2.18–2.55 Å; Cr has 6 O at 1.80–2.05 Å; In has 6 O at 2.07–2.35 Å.

The relaxation of S871 on the coarser k-mesh, printed by the script:
step   energy/eV  volume/Å³  force/(eV/Å)  pressure/GPa  cycles
   1  -488.07391    353.551        3.4087         2.673      30
   2  -488.50293    353.139        2.9722         2.583      19
   3  -489.33378    352.003        2.0396         1.961      22
   4  -489.57973    353.758        1.0613         0.426      23
   5  -489.57122    355.263         1.273        -0.241      20
   6  -489.69055    354.362        0.6053        -0.047      18
   7  -489.70355     353.69         0.324         0.253      17
   8  -489.72213    354.482        0.1661        -0.113      23
   9  -489.72057    354.056        0.1706         0.104      15
  10  -489.72534    354.152        0.0367         -0.22      18
  11  -489.72515    353.762        0.0517         0.642      15
  12  -489.72552    354.133        0.0188         0.073      30

VASP's OSZICAR for S871, on the final 7×6×3 k-mesh:
       N       E                     dE             d eps       ncg     rms          rms(c)
DAV:   1     0.869688303379E+04    0.86969E+04   -0.73536E+04 72280   0.582E+03
DAV:   2     0.353511633505E+04   -0.51618E+04   -0.45404E+04 57620   0.193E+03
DAV:   3     0.877640821034E+03   -0.26575E+04   -0.24872E+04 70528   0.102E+03
DAV:   4    -0.110151712899E+03   -0.98779E+03   -0.89732E+03 84368   0.724E+02
DAV:   5    -0.447293217828E+03   -0.33714E+03   -0.31055E+03 82032   0.548E+02
DAV:   6    -0.572511859046E+03   -0.12522E+03   -0.11817E+03 87264   0.351E+02    0.119E+02
DAV:   7    -0.481472975137E+03    0.91039E+02   -0.43477E+02 81408   0.258E+02    0.660E+01
DAV:   8    -0.483486172390E+03   -0.20132E+01   -0.16845E+02 87760   0.147E+02    0.404E+01
DAV:   9    -0.486422139538E+03   -0.29360E+01   -0.54907E+01 87504   0.877E+01    0.326E+01
DAV:  10    -0.488831760479E+03   -0.24096E+01   -0.32166E+01 87872   0.616E+01    0.150E+01
DAV:  11    -0.489411244758E+03   -0.57948E+00   -0.12221E+01 87840   0.431E+01    0.109E+01
DAV:  12    -0.489630564402E+03   -0.21932E+00   -0.45309E+00 88064   0.181E+01    0.816E+00
DAV:  13    -0.489723943489E+03   -0.93379E-01   -0.17236E+00 87024   0.115E+01    0.748E+00
DAV:  14    -0.489732115356E+03   -0.81719E-02   -0.71356E-01 88064   0.691E+00    0.590E+00
DAV:  15    -0.489698292108E+03    0.33823E-01   -0.58445E-01 84080   0.114E+01    0.166E+00
DAV:  16    -0.489711406190E+03   -0.13114E-01   -0.25943E-01 88064   0.556E+00    0.132E+00
DAV:  17    -0.489720170524E+03   -0.87643E-02   -0.10573E-01 87408   0.268E+00    0.891E-01
DAV:  18    -0.489722654028E+03   -0.24835E-02   -0.41062E-02 84588   0.227E+00    0.796E-01
DAV:  19    -0.489724418951E+03   -0.17649E-02   -0.17955E-02 87504   0.133E+00    0.536E-01
DAV:  20    -0.489724929625E+03   -0.51067E-03   -0.89071E-03 86992   0.872E-01    0.305E-01
DAV:  21    -0.489725312305E+03   -0.38268E-03   -0.43256E-03 87544   0.479E-01    0.196E-01
DAV:  22    -0.489725462658E+03   -0.15035E-03   -0.20188E-03 84200   0.379E-01    0.180E-01
DAV:  23    -0.489725550297E+03   -0.87639E-04   -0.91912E-04 56592   0.186E-01    0.167E-01
DAV:  24    -0.489725579948E+03   -0.29651E-04   -0.44695E-04 51856   0.146E-01    0.117E-01
DAV:  25    -0.489725552077E+03    0.27871E-04   -0.34160E-04 60400   0.260E-01    0.700E-02
DAV:  26    -0.489725568307E+03   -0.16230E-04   -0.23490E-04 65648   0.146E-01    0.470E-02
DAV:  27    -0.489725575585E+03   -0.72787E-05   -0.74213E-05 49312   0.812E-02
   1 F= -.48972558E+03 E0= -.48972557E+03  d E =-.589482E-05  mag=     7.9999

S978, as DFT relaxed it:
P212121; a 5.235, b 5.518, c 12.271, α 90.0, β 90.0, γ 90.0
Er 4a 0.730 0.256 0.250
Cr 4a 0.258 0.197 0.092
In 4a 0.741 0.294 0.584
O 4a 0.467 0.493 0.357
O 4a 0.067 0.819 0.444
O 4a 0.566 0.962 0.365
O 4a 0.881 0.360 0.429
O 4a 0.131 0.147 0.246
Er has 7 O at 2.18–2.41 Å; Cr has 6 O at 1.81–2.04 Å; In has 6 O at 2.07–2.35 Å.

The relaxation of S978 on the coarser k-mesh, printed by the script:
step   energy/eV  volume/Å³  force/(eV/Å)  pressure/GPa  cycles
   1  -489.52872    355.201        0.2216        -0.614      29
   2  -489.55575    354.427        0.0443          0.08      18
   3  -489.55637    354.511        0.0159        -0.024      22

VASP's OSZICAR for S978, on the final 5×4×2 k-mesh:
       N       E                     dE             d eps       ncg     rms          rms(c)
DAV:   1     0.864721921477E+04    0.86472E+04   -0.73822E+04 20404   0.582E+03
DAV:   2     0.346776282264E+04   -0.51795E+04   -0.45661E+04 16204   0.191E+03
DAV:   3     0.850328457391E+03   -0.26174E+04   -0.24503E+04 19840   0.101E+03
DAV:   4    -0.120641828243E+03   -0.97097E+03   -0.88173E+03 23768   0.719E+02
DAV:   5    -0.454257878654E+03   -0.33362E+03   -0.30838E+03 23088   0.546E+02
DAV:   6    -0.576499000513E+03   -0.12224E+03   -0.11554E+03 24544   0.348E+02    0.118E+02
DAV:   7    -0.478561289151E+03    0.97938E+02   -0.44118E+02 22624   0.260E+02    0.662E+01
DAV:   8    -0.483438218404E+03   -0.48769E+01   -0.17389E+02 24720   0.141E+02    0.411E+01
DAV:   9    -0.486240629898E+03   -0.28024E+01   -0.54235E+01 24336   0.904E+01    0.320E+01
DAV:  10    -0.488541746241E+03   -0.23011E+01   -0.33192E+01 24632   0.603E+01    0.149E+01
DAV:  11    -0.489331044976E+03   -0.78930E+00   -0.12374E+01 24752   0.438E+01    0.113E+01
DAV:  12    -0.489619297355E+03   -0.28825E+00   -0.43967E+00 24768   0.159E+01    0.896E+00
DAV:  13    -0.489671157017E+03   -0.51860E-01   -0.16796E+00 24640   0.112E+01    0.809E+00
DAV:  14    -0.489551986349E+03    0.11917E+00   -0.92523E-01 24632   0.109E+01    0.501E+00
DAV:  15    -0.489552564418E+03   -0.57807E-03   -0.67823E-01 24600   0.105E+01    0.193E+00
DAV:  16    -0.489568065166E+03   -0.15501E-01   -0.27925E-01 24768   0.687E+00    0.149E+00
DAV:  17    -0.489576849835E+03   -0.87847E-02   -0.97498E-02 24768   0.260E+00    0.118E+00
DAV:  18    -0.489578405681E+03   -0.15558E-02   -0.36228E-02 23984   0.176E+00    0.111E+00
DAV:  19    -0.489579213375E+03   -0.80769E-03   -0.18733E-02 24304   0.151E+00    0.730E-01
DAV:  20    -0.489579550426E+03   -0.33705E-03   -0.78719E-03 24576   0.758E-01    0.491E-01
DAV:  21    -0.489579740697E+03   -0.19027E-03   -0.35945E-03 20632   0.590E-01    0.281E-01
DAV:  22    -0.489579869250E+03   -0.12855E-03   -0.17607E-03 24072   0.336E-01    0.233E-01
DAV:  23    -0.489579786551E+03    0.82698E-04   -0.10129E-03 19536   0.498E-01    0.165E-01
DAV:  24    -0.489579842800E+03   -0.56248E-04   -0.66209E-04 18216   0.238E-01    0.163E-01
DAV:  25    -0.489579853452E+03   -0.10652E-04   -0.21169E-04 15264   0.227E-01    0.106E-01
DAV:  26    -0.489579860157E+03   -0.67052E-05   -0.97074E-05 14488   0.904E-02    0.809E-02
DAV:  27    -0.489579860768E+03   -0.61082E-06   -0.41998E-05 12488   0.724E-02
   1 F= -.48957986E+03 E0= -.48957986E+03  d E =-.234796E-15  mag=     8.0000
